# A search for the whole electrode reaction for F1-1: GdHoScSnBr11

Its self-consistent runs, the preliminary ones and those for corrections included. Energies and band edges depend on the cutoff and k-points, and different programs and functionals share no zero
| Program | Functional | Cutoff (eV) | Cell | Å³/atom | k-points | Energy (eV) | Pressure (GPa) | Largest force (eV/Å) |
| --- | --- | --- | --- | --- | --- | --- | --- | --- |
| VASP | r2scan+rvv10 (spin, 4f in the core) | 500 | Ho2Br6 | 38.168 | 10 | −160.58061 |  | 0.0563 |
| VASP | r2scan+rvv10 (4f in the core) | 600 | Ho2Br6 | 33.964 | 7 | −160.69131 | 0.028 | 0.0045 |
| VASP | r2scan+rvv10 (4f in the core) | 600 | Ho2Br6 | 34.064 | 8 | −160.68708 | −0.004 | 0.0008 |
| VASP | r2scan+rvv10 (4f in the core) | 600 | Ho2Br6 | 34.064 | 27 | −160.69196 | 0.004 | 0.0028 |
| VASP | r2scan+rvv10 (spin) | 500 | Sc2Br6 | 32.650 | 5 | −121.11673 |  | 0.0430 |
| VASP | r2scan+rvv10 | 600 | Sc2Br6 | 30.027 | 4 | −121.20577 | −0.030 | 0.0059 |
| VASP | r2scan+rvv10 | 600 | Sc2Br6 | 30.011 | 4 | −121.20612 | 0.006 | 0.0011 |
| VASP | r2scan+rvv10 | 600 | Sc2Br6 | 30.011 | 18 | −121.20634 | 0.012 | 0.0021 |
| VASP | r2scan+rvv10 (spin) | 500 | Sn4Br8 | 33.691 | 8 | −211.73754 |  | 0.0690 |
| VASP | r2scan+rvv10 | 600 | Sn4Br8 | 31.122 | 6 | −211.87918 | 0.029 | 0.0049 |
| VASP | r2scan+rvv10 | 600 | Sn4Br8 | 31.122 | 18 | −211.85455 | 0.065 | 0.0172 |
| VASP | r2scan+rvv10 (spin) | 500 | Br6Gd1Sc1 | 37.373 | 10 | −148.26413 |  | 0.0545 |
| VASP | r2scan+rvv10 (spin) | 600 | Br6Gd1Sc1 | 32.891 | 7 | −148.41869 | −0.034 | 0.0078 |
| VASP | r2scan+rvv10 (spin) | 600 | Br6Gd1Sc1 | 32.801 | 8 | −148.41467 | 0.003 | 0.0025 |
| VASP | r2scan+rvv10 (spin) | 500 | Br12Gd2Sc2 | 32.801 | 6 | −296.78933 |  | 0.0053 |
| VASP | r2scan+rvv10 (spin) | 500 | Br6Gd1Sc1 | 32.801 | 11 | −148.39462 |  | 0.0033 |
| VASP | r2scan+rvv10 (spin) | 500 | Br6Gd1Sc1 | 32.801 | 10 | −148.39558 |  | 0.0033 |
| VASP | r2scan+rvv10 (spin) | 500 | Br12Gd2Sc2 | 32.801 | 8 | −296.78919 |  | 0.0045 |
| VASP | r2scan+rvv10 (spin) | 500 | Br6Gd1Sc1 | 32.801 | 12 | −148.39452 |  | 0.0031 |
| VASP | r2scan+rvv10 (spin) | 600 | Br6Gd1Sc1 | 32.801 | 33 | −148.41973 | −0.009 | 0.0035 |
| VASP | r2scan+rvv10 (spin) | 500 | Br6Gd1Sc1 | 37.373 | 22 | −148.26437 |  | 0.0548 |
| VASP | r2scan+rvv10 (spin) | 500 | Br12Gd2Sc2 | 37.373 | 14 | −296.53026 |  | 0.0527 |
| VASP | r2scan+rvv10 (spin) | 500 | Br6Gd1Sc1 | 37.373 | 24 | −148.26436 |  | 0.0548 |
| VASP | r2scan+rvv10 (spin) | 500 | Li1Br1 | 20.878 | 10 | −20.60768 |  | 0.0000 |
| VASP | r2scan+rvv10 | 600 | Li1Br1 | 20.242 | 8 | −20.60864 | 0.021 | 0.0000 |
| VASP | r2scan+rvv10 | 600 | Li1Br1 | 20.242 | 29 | −20.61835 | −0.082 | 0.0000 |
| VASP | r2scan+rvv10 (spin, Ho 4f in the core) | 500 | Ho7Gd1 | 31.571 | 9 | −268.76276 |  | 0.1495 |
| VASP | r2scan+rvv10 (spin, Ho 4f in the core) | 600 | Ho7Gd1 | 31.675 | 9 | −268.79973 | −0.026 | 0.0019 |
| VASP | r2scan+rvv10 (spin, Ho 4f in the core) | 500 | Ho7Gd1 | 31.675 | 20 | −268.86043 |  | 0.0367 |
| VASP | r2scan+rvv10 (spin, Ho 4f in the core) | 500 | Ho7Gd1 | 31.675 | 20 | −268.86044 |  | 0.0367 |
| VASP | r2scan+rvv10 (spin, Ho 4f in the core) | 500 | Ho7Gd1 | 31.675 | 20 | −268.86044 |  | 0.0363 |
| VASP | r2scan+rvv10 (spin, Ho 4f in the core) | 600 | Ho7Gd1 | 31.675 | 28 | −268.85897 | −0.084 | 0.0219 |
| VASP | r2scan+rvv10 (spin) | 500 | Gd2Sc2Sn2 | 26.913 | 8 | −160.88142 |  | 0.0401 |
| VASP | r2scan+rvv10 (spin) | 600 | Gd2Sc2Sn2 | 26.759 | 12 | −160.93347 | 0.020 | 0.0148 |
| VASP | r2scan+rvv10 (spin) | 500 | Gd2Sc2Sn2 | 26.759 | 20 | −160.51659 |  | 0.2173 |
| VASP | r2scan+rvv10 (spin) | 500 | Gd2Sc2Sn2 | 26.759 | 20 | −160.90202 |  | 0.0246 |
| VASP | r2scan+rvv10 (spin) | 500 | Gd4Sc4Sn4 | 26.759 | 16 | −321.54924 |  | 0.0739 |
| VASP | r2scan+rvv10 (spin) | 500 | Gd2Sc2Sn2 | 26.759 | 22 | −160.90555 |  | 0.0312 |
| VASP | r2scan+rvv10 (spin) | 500 | Gd4Sc4Sn4 | 26.759 | 22 | −321.23855 |  | 0.2182 |
| VASP | r2scan+rvv10 (spin) | 500 | Gd4Sc4Sn4 | 26.759 | 31 | −321.34417 |  | 0.1629 |
| VASP | r2scan+rvv10 (spin) | 500 | Gd2Sc2Sn2 | 26.759 | 30 | −160.90806 |  | 0.0164 |
| VASP | r2scan+rvv10 (spin) | 600 | Gd2Sc2Sn2 | 26.759 | 48 | −160.95028 | −0.067 | 0.0259 |
| VASP | r2scan+rvv10 (spin, 4f in the core) | 500 | Ho6Sc4Sn6 | 26.028 | 6 | −409.44853 |  | 0.0627 |
| VASP | r2scan+rvv10 (spin, 4f in the core) | 600 | Ho6Sc4Sn6 | 25.565 | 9 | −409.54758 | −0.012 | 0.0143 |
| VASP | r2scan+rvv10 (spin, 4f in the core) | 600 | Ho6Sc4Sn6 | 25.566 | 9 | −409.54756 | 0.003 | 0.0145 |
| VASP | r2scan+rvv10 (spin, 4f in the core) | 500 | Ho6Sc4Sn6 | 25.565 | 12 | −409.48961 |  | 0.0235 |
| VASP | r2scan+rvv10 (4f in the core) | 500 | Ho6Sc4Sn6 | 25.565 | 12 | −409.47181 |  | 0.0166 |
| VASP | r2scan+rvv10 (spin, 4f in the core) | 600 | Ho6Sc4Sn6 | 25.565 | 20 | −409.54319 | −0.029 | 0.0177 |
| VASP | r2scan+rvv10 (spin, 4f in the core) | 600 | Ho6Sc4Sn6 | 25.565 | 20 | −409.54375 | −0.021 | 0.0183 |
| VASP | r2scan+rvv10 (spin, Ho 4f in the core) | 500 | Ho2Gd1 | 31.543 | 10 | −105.50496 |  | 0.0338 |
| VASP | r2scan+rvv10 (spin, Ho 4f in the core) | 600 | Ho2Gd1 | 32.510 | 14 | −105.51705 | 0.004 | 0.0072 |
| VASP | r2scan+rvv10 (spin, Ho 4f in the core) | 500 | Ho4Gd2 | 32.510 | 57 | −210.87961 |  | 0.1082 |
| VASP | r2scan+rvv10 (spin, Ho 4f in the core) | 500 | Ho2Gd1 | 32.510 | 48 | −105.49913 |  | 0.0245 |
| VASP | r2scan+rvv10 (spin, Ho 4f in the core) | 500 | Ho2Gd1 | 32.510 | 42 | −105.50763 |  | 0.0422 |
| VASP | r2scan+rvv10 (spin, Ho 4f in the core) | 500 | Ho4Gd2 | 32.510 | 21 | −211.04456 |  | 0.0577 |
| VASP | r2scan+rvv10 (spin, Ho 4f in the core) | 600 | Ho4Gd2 | 32.307 | 8 | −211.07678 | −0.007 | 0.0018 |
| VASP | r2scan+rvv10 (spin, Ho 4f in the core) | 600 | Ho4Gd2 | 32.307 | 32 | −211.07284 | −0.089 | 0.0058 |
| VASP | r2scan+rvv10 (spin) | 500 | Sc6Sn2 | 22.686 | 9 | −134.25931 |  | 0.1786 |
| VASP | r2scan+rvv10 (spin) | 600 | Sc6Sn2 | 22.603 | 12 | −134.32326 | −0.011 | 0.0185 |
| VASP | r2scan+rvv10 | 500 | Sc6Sn2 | 22.603 | 20 | −133.80926 |  | 0.0108 |
| VASP | r2scan+rvv10 (spin) | 500 | Sc6Sn2 | 22.603 | 20 | −134.24390 |  | 0.0202 |
| VASP | r2scan+rvv10 (spin) | 500 | Sc6Sn2 | 22.603 | 20 | −133.95452 |  | 0.0325 |
| VASP | r2scan+rvv10 (spin) | 500 | Sc6Sn2 | 22.603 | 36 | −133.95452 |  | 0.0306 |
| VASP | r2scan+rvv10 (spin) | 500 | Sc6Sn2 | 22.603 | 36 | −134.24387 |  | 0.0172 |
| VASP | r2scan+rvv10 (spin) | 500 | Sc6Sn2 | 22.603 | 36 | −134.24385 |  | 0.0200 |
| VASP | r2scan+rvv10 (spin) | 500 | Sc12Sn4 | 22.603 | 32 | −268.03797 |  | 0.0841 |
| VASP | r2scan+rvv10 (spin) | 500 | Sc6Sn2 | 22.603 | 28 | −134.24797 |  | 0.0132 |
| VASP | r2scan+rvv10 (spin) | 500 | Sc12Sn4 | 22.603 | 12 | −268.17783 |  | 0.1238 |
| VASP | r2scan+rvv10 (spin) | 600 | Sc6Sn2 | 22.603 | 40 | −134.31566 | −0.064 | 0.0073 |
| VASP | r2scan+rvv10 (spin, 4f in the core) | 500 | Li8Ho8Sn8 | 22.617 | 4 | −505.99017 |  | 0.0605 |
| VASP | r2scan+rvv10 (4f in the core) | 600 | Li8Ho8Sn8 | 22.537 | 4 | −506.07225 | 0.038 | 0.0170 |
| VASP | r2scan+rvv10 (4f in the core) | 600 | Li8Ho8Sn8 | 22.537 | 12 | −506.21717 | 0.015 | 0.0568 |
| VASP | r2scan+rvv10 (spin, 4f in the core) | 500 | Li8Ho8Sn8 | 22.537 | 12 | −506.15552 |  | 0.0556 |
| VASP | r2scan+rvv10 (4f in the core) | 500 | Li8Ho8Sn8 | 22.537 | 12 | −506.15553 |  | 0.0533 |
| VASP | r2scan+rvv10 (4f in the core) | 600 | Li8Ho8Sn8 | 22.537 | 20 | −506.20870 | 0.000 | 0.0553 |
| VASP | r2scan+rvv10 (spin, Ho 4f in the core) | 500 | Gd1Ho5 | 31.660 | 12 | −203.53884 |  | 0.0791 |
| VASP | r2scan+rvv10 (spin, Ho 4f in the core) | 600 | Gd1Ho5 | 31.536 | 19 | −203.53341 | −0.003 | 0.0063 |
| VASP | r2scan+rvv10 (spin, Ho 4f in the core) | 500 | Gd2Ho10 | 31.536 | 21 | −407.00589 |  | 0.1977 |
| VASP | r2scan+rvv10 (spin, Ho 4f in the core) | 500 | Gd1Ho5 | 31.536 | 36 | −203.49966 |  | 0.1269 |
| VASP | r2scan+rvv10 (spin, Ho 4f in the core) | 500 | Gd2Ho10 | 31.536 | 38 | −406.75726 |  | 0.1276 |
| VASP | r2scan+rvv10 (spin, Ho 4f in the core) | 500 | Gd1Ho5 | 31.536 | 43 | −203.49200 |  | 0.0783 |
| VASP | r2scan+rvv10 (spin, Ho 4f in the core) | 500 | Gd2Ho10 | 31.536 | 24 | −406.97476 |  | 0.1567 |
| VASP | r2scan+rvv10 (spin, Ho 4f in the core) | 500 | Gd1Ho5 | 31.536 | 48 | −203.49591 |  | 0.0665 |
| VASP | r2scan+rvv10 (spin, Ho 4f in the core) | 600 | Gd2Ho10 | 31.546 | 10 | −407.02706 | −0.007 | 0.0111 |
| VASP | r2scan+rvv10 (spin, Ho 4f in the core) | 600 | Gd2Ho10 | 31.546 | 44 | −407.06124 | 0.007 | 0.0461 |
| VASP | r2scan+rvv10 (spin, 4f in the core) | 500 | Ho5Sc5Sn6 | 25.545 | 7 | −390.23358 |  | 0.0859 |
| VASP | r2scan+rvv10 (spin, 4f in the core) | 600 | Ho5Sc5Sn6 | 25.168 | 8 | −390.28293 | 0.001 | 0.0132 |
| VASP | r2scan+rvv10 (4f in the core) | 500 | Ho5Sc5Sn6 | 25.168 | 18 | −390.17283 |  | 0.0351 |
| VASP | r2scan+rvv10 (spin, 4f in the core) | 500 | Ho5Sc5Sn6 | 25.168 | 18 | −390.18070 |  | 0.0207 |
| VASP | r2scan+rvv10 (spin, 4f in the core) | 600 | Ho5Sc5Sn6 | 25.168 | 27 | −390.24456 | 0.016 | 0.0306 |
| VASP | r2scan+rvv10 (spin) | 500 | Sc2 | 25.391 | 21 | −27.11126 |  | 0.0000 |
| VASP | r2scan+rvv10 (spin) | 600 | Sc2 | 24.744 | 48 | −27.15197 | 0.013 | 0.0000 |
| VASP | r2scan+rvv10 | 500 | Sc2 | 24.744 | 76 | −27.03456 |  | 0.0000 |
| VASP | r2scan+rvv10 (spin) | 500 | Sc2 | 24.744 | 76 | −27.12653 |  | 0.0000 |
| VASP | r2scan+rvv10 (spin) | 500 | Sc2 | 24.744 | 76 | −27.06355 |  | 0.0000 |
| VASP | r2scan+rvv10 (spin) | 500 | Sc4 | 24.744 | 100 | −54.08646 |  | 0.0045 |
| VASP | r2scan+rvv10 (spin) | 500 | Sc4 | 24.744 | 100 | −54.06795 |  | 0.0042 |
| VASP | r2scan+rvv10 (spin) | 500 | Sc4 | 24.744 | 69 | −54.20075 |  | 0.0551 |
| VASP | r2scan+rvv10 (spin) | 500 | Sc2 | 24.744 | 95 | −27.12510 |  | 0.0000 |
| VASP | r2scan+rvv10 (spin) | 500 | Sc4 | 24.744 | 164 | −54.11210 |  | 0.0943 |
| VASP | r2scan+rvv10 (spin) | 600 | Sc2 | 24.744 | 180 | −27.15265 | −0.014 | 0.0000 |
| VASP | r2scan+rvv10 (spin, Ho 4f in the core) | 500 | Gd2Ho6 | 31.716 | 9 | −276.41321 |  | 0.0239 |
| VASP | r2scan+rvv10 (spin, Ho 4f in the core) | 600 | Gd2Ho6 | 31.868 | 9 | −276.43759 | 0.006 | 0.0106 |
| VASP | r2scan+rvv10 (spin, Ho 4f in the core) | 500 | Gd2Ho6 | 31.868 | 20 | −276.46643 |  | 0.0040 |
| VASP | r2scan+rvv10 (spin, Ho 4f in the core) | 500 | Gd2Ho6 | 31.868 | 20 | −276.46643 |  | 0.0041 |
| VASP | r2scan+rvv10 (spin, Ho 4f in the core) | 500 | Gd2Ho6 | 31.868 | 20 | −276.22785 |  | 0.1505 |
| VASP | r2scan+rvv10 (spin, Ho 4f in the core) | 500 | Gd2Ho6 | 31.868 | 20 | −276.22780 |  | 0.1491 |
| VASP | r2scan+rvv10 (spin, Ho 4f in the core) | 500 | Gd4Ho12 | 31.868 | 12 | −552.84668 |  | 0.1123 |
| VASP | r2scan+rvv10 (spin, Ho 4f in the core) | 500 | Gd4Ho12 | 31.868 | 12 | −552.84665 |  | 0.1120 |
| VASP | r2scan+rvv10 (spin, Ho 4f in the core) | 600 | Gd2Ho6 | 31.868 | 28 | −276.48665 | −0.056 | 0.0041 |
